# A swap for F3-2: Ce3Sc5Al8O24

Its self-consistent runs, the preliminary ones and those for corrections included. Energies and band edges depend on the program, functional, cutoff and k-points. A gap that is reported also takes in k-points off these meshes
| Program | Functional | Cutoff (eV) | Cell | Å³/atom | k-points | Energy (eV) | Band edges on its mesh (eV) | Pressure (GPa) | Largest force (eV/Å) |
| --- | --- | --- | --- | --- | --- | --- | --- | --- | --- |
| Our DFT code | r2scan+rvv10 (spin) | 500 | Ce3Sc5Al8O24 | 9.960 | 14 | −48500.73840 |  | 0.163 | 0.0675 |
| Our DFT code | r2scan+rvv10 (spin) | 500 | Ce3Sc5Al8O24 | 9.971 | 26 | −48500.70659 |  | −0.002 | 0.0021 |
| Our DFT code | r2scan+rvv10 (spin) | 500 | Ce3Sc5Al8O24 | 9.971 | 68 | −48500.75334 |  | −0.035 | 0.0946 |
| Our DFT code | r2scan+rvv10 (spin) | 500 | Ce3Sc5Al8O24 | 9.971 | 50 | −48500.75636 |  | −0.045 | 0.0487 |
| Our DFT code | r2scan+rvv10 (spin) | 500 | Sc10Ce6Al16O48 | 9.971 | 14 | −97001.63298 |  | −0.003 | 0.0184 |
| Our DFT code | r2scan+rvv10 (spin) | 500 | Sc10Ce6Al16O48 | 9.971 | 14 | −97001.63587 |  | −0.004 | 0.0771 |
| Our DFT code | r2scan+rvv10 (spin) | 500 | Sc10Ce6Al16O48 | 9.971 | 14 | −97001.54469 | 13.7503 14.1437 | 0.035 | 0.0513 |
| Our DFT code | r2scan+rvv10 (spin) | 500 | Sc10Ce6Al16O48 | 9.971 | 14 | −97001.54970 |  | 0.033 | 0.0769 |
| Our DFT code | r2scan+rvv10 (spin) | 500 | Sc10Ce6Al16O48 | 9.971 | 14 | −97001.65769 | 13.7448 14.2235 | 0.009 | 0.0122 |
| Our DFT code | r2scan+rvv10 (spin) | 500 | Sc10Ce6Al16O48 | 9.971 | 14 | −97001.65232 | 13.7608 14.2337 | 0.014 | 0.1373 |
| Our DFT code | r2scan+rvv10 (spin) | 500 | Sc10Ce6Al16O48 | 9.971 | 14 | −97001.60526 | 13.7510 14.2255 | 0.030 | 0.0544 |
| Our DFT code | r2scan+rvv10 (spin) | 500 | Sc10Ce6Al16O48 | 9.971 | 14 | −97001.68068 | 13.7579 14.2183 | −0.002 | 0.0588 |
| Our DFT code | r2scan+rvv10 (spin) | 500 | Sc10Ce6Al16O48 | 9.971 | 14 | −97001.63832 | 13.7384 14.2350 | 0.007 | 0.0137 |
| Our DFT code | r2scan+rvv10 (spin) | 500 | Ce3Sc5Al8O24 | 9.971 | 28 | −48500.75640 |  | −0.045 | 0.0485 |
| Our DFT code | r2scan+rvv10 (spin) | 500 | Ce3Sc5Al8O24 | 9.971 | 50 | −48500.73931 |  |  |  |
| Our DFT code | r2scan+rvv10 (spin) | 500 | Ce3Sc5Al8O24 | 9.971 | 50 | −48500.73937 |  |  |  |
| Our DFT code | r2scan+rvv10 (spin) | 500 | Ce3Sc5Al8O24 | 9.971 | 50 | −48500.75641 |  | −0.045 | 0.0484 |
| Our DFT code | r2scan+rvv10 (spin) | 500 | Sc10Ce6Al16O48 | 9.971 | 26 | −97001.61929 |  | 0.003 | 0.0785 |
